# Thermal conductivity of the lattice: Er3Al4O4F13, polymorph S2

The nominal charges in Er3Al4O4F13 are Er +3, Al +3, O -2 and F -1.

Thermal conductivity of the lattice of polymorph S2, from three-phonon and isotope scattering in the learned potential (phono3py, relaxation times, with the terms between branches)
Polymorph S2's values are those of ordering S2 (P1, 48 atoms) alone. It stands for 100% of the weight at 300 K, which is its own and that of any other orderings that weren't calculated and are assigned to it. It is periodic, so disorder among the sites isn't included.
| T (K) | Mean over directions (W/(m K)) | Share from coherence between branches |
| --- | --- | --- |
| 100 | 5.64 | 2% |
| 200 | 2.43 | 11% |
| 300 | 1.76 | 24% |
| 600 | 1.25 | 48% |
| 900 | 1.11 | 61% |

At 300 K, in W/(m K)
| Mean | Error bar | Along a | Along b | Along c | Mean with 30 nm grains |
| --- | --- | --- | --- | --- | --- |
| 1.8 | ±0.7 | 2.59 | 1.73 | 1.01 | 1.19 |

Sources of the error bar of S2, added in quadrature
| Source | Arithmetic | Change (W/(m K)) |
| --- | --- | --- |
| Mesh, carried on to an endless one | (1.762 − 1.492)/(∛(96/36) − 1) | 0.698 |
| Range of the constants | 1.424 − 1.492 | −0.068 |

Diffusivity κ/C and effusivity √(κC) of S2, from the mean conductivity and the harmonic heat capacity
| T (K) | κ (W/(m K)) | C (MJ/(m³ K)) | Diffusivity (mm²/s) | Effusivity (W √s/(m² K)) |
| --- | --- | --- | --- | --- |
| 100 | 5.64 | 1.09 | 5.20 | 2470 |
| 300 | 1.76 | 2.57 | 0.684 | 2130 |
| 600 | 1.25 | 3.11 | 0.404 | 1970 |

The modes of S2 at 300 K, with medians weighted by the heat carried as particles
| Median frequency (THz) | Speed (km/s) | Lifetime (ps) | Mean free path (nm) |
| --- | --- | --- | --- |
| 1.4 | 2.32 | 9.4 | 25 |

Anharmonicity of S2
| T (K) | Width ÷ frequency, capped at 100%, mean by heat capacity | Heat capacity in overdamped modes | Anharmonic share of the rms force |
| --- | --- | --- | --- |
| 100 | 0.5% | 0.0% | 20% |
| 300 | 2.1% | 0.0% | 23% |
| 600 | 4.2% | 0.0% | 30% |

Limits and warnings
The bar is the mean's alone, and covers the mesh and the range of the third-order constants, but those constants weren't tested against DFT for S2. It doesn't cover the harmonic supercell's size, four-phonon scattering, the shift of frequencies with temperature or defects, which may matter more.
In S2 a coarser mesh changes the value at 300 K by −15%, so it isn't converged to better than that.
No separate long-range electric term is added to the phonons, so the splitting of longitudinal from transverse optical modes is missing at Γ and rough near it.
The values are for a perfect crystal, and assume that the phase survives at each temperature.

Wall time and hardware
The test of anharmonicity, the third-order constants and phono3py's three runs, in the learned potential, for S2 (48 atoms in the cell): 1,545 s on one H100 and 20 CPU cores, both shared with up to five other calculations.


